# Local structure and the atoms' vibrations: NaCr3Cl8O, polymorph S83

The nominal charges in NaCr3Cl8O are Na +1, Cr +3, Cl -1 and O -2.

Local structure and the atoms' vibrations of polymorph S83: near contacts, from the learned potential's harmonic phonons
| Pair | Contacts in the primitive cell | Mean length (Å) | Static variance (Å²) | Thermal σ² at 20 K (Å²) | At 300 K | Range of lengths (Å) | Range of σ² at 300 K |
| --- | --- | --- | --- | --- | --- | --- | --- |
| Na–O from 2.25 Å | 2 | 2.248 | 0.0000 | 0.0050 | 0.0090 | 2.248 to 2.248 | 0.0090 to 0.0090 |
| Na–O from 2.60 Å | 2 | 2.604 | 0.0000 | 0.0118 | 0.0463 | 2.604 to 2.604 | 0.0463 to 0.0463 |
| Cr–O | 4 | 1.870 | 0.0000 | 0.0024 | 0.0028 | 1.869 to 1.871 | 0.0028 to 0.0029 |
| Na–Cl from 2.74 Å | 8 | 2.832 | 0.0084 | 0.0074 | 0.0241 | 2.741 to 2.982 | 0.0162 to 0.0388 |
| Na–Cl from 3.52 Å | 2 | 3.516 | 0.0000 | 0.0122 | 0.0623 | 3.516 to 3.516 | 0.0623 to 0.0623 |
| Cr–Cl | 32 | 2.364 | 0.0031 | 0.0027 | 0.0047 | 2.324 to 2.506 | 0.0039 to 0.0074 |

The atoms' vibrations in S83, where β is the reduced partition function ratio for a nominal isotope one unit heavier than the element's mean mass
| Element | Kinetic energy at 300 K (meV) | Mean force constant (N/m) | 1000 ln β per mass unit at 300 K | At 600 K |
| --- | --- | --- | --- | --- |
| O | 53.77 | 213 | 34.12 | 9.25 |
| Na | 40.80 | 38 | 3.26 | 0.83 |
| Cl | 42.37 | 104 | 3.81 | 0.97 |
| Cr | 44.72 | 258 | 4.34 | 1.13 |

Limits and warnings
The motion is harmonic, so the peaks are symmetric. These values have no error bar of their own.
With the force constants interpolated between the supercell's own wave vectors, S83 has imaginary modes down to 0.08i THz, which are left out of any sum that meets them. At q = (0, 1/8, 0) in the conventional cell's reciprocal axes, interpolation gives 0.08i THz, and a supercell that holds that wave vector gives 0.21 THz. So that mode is an artefact of the interpolation.
The potential has no spins, so magnetic order, its heat capacity and its coupling to the lattice are left out.
For Na in S83 43% of the rms force isn't harmonic at 300 K, so that element's motion is rough from there.
No separate long-range electric term is added to the phonons, so the splitting of longitudinal from transverse optical modes is missing at Γ and rough near it.

Wall time and hardware
The phonons, the pair distributions and the neutron spectra together, in the learned potential, for S83 (26 atoms in the cell): 10 s on one H100 and 20 CPU cores, both shared with up to five other calculations.
